# Molecular dynamics: survival, melting and thermal motion: RbVPo3, polymorph S11

The nominal charges in RbVPo3 are Rb +1, V +5 and Po -2.

Heating polymorph S11 at 20 K/ps and zero pressure in the learned potential PET-MAD (160 atoms, classical nuclei, and no surface, so a crystal superheats); ± is the standard error over runs, or half the step between readings if larger; sliding layers or chains would also count as lost order and as flow; the potential learned r²SCAN, without spin, so all these values are for the compound with no moments, though the magnetic study finds moments
run   mean order stays under 0.25 (K)  all atoms flow (K)  run ended (K)
1     1114                             1194                1433, flowing
2     1035                             955                 1273, flowing
3     1074                             1074                1472, flowing
mean  1074 ± 23                        1074 ± 69

The melt less the crystal, both at 880 K; ± is from five blocks of 4 ps in all, doubled for their correlation, and leaves out slower swings of the melt, which may not have settled in so short a run
enthalpy, the heat of melting (meV/atom)  69 ± 7
change of volume (Å³/atom)                4.26 ± 0.38

A slab of the crystal beside its melt, which began as a third of the box, 20 ps at each temperature after 2 ps of settling; the rise is between the run's first and last 3 ps, so it misses what melted sooner and can be small where the slab has gone; ± is from the enthalpy's scatter, allowing for its correlation; only growth shows that a run is below the melting point, since a slab can stand this long above it
T (K)  enthalpy's rise (% of the heat of melting)  slab's atoms still in place, steadiest element (%)  melt on the lattice (%)
710    -11 ± 8                                     95                                                  2 to 4
800    -7 ± 8                                      86                                                  3 to 1
890    4 ± 7                                       67                                                  1 to 3
980    34 ± 9                                      11                                                  1 to 2
1070   21 ± 7                                      14                                                  3 to 1
1160   45 ± 8                                      11                                                  4 to 1

Fixed temperatures, 25 ps each; ± is from five blocks, taken 1.5 times for their correlation; the enthalpy is from the crystal at rest; order is 1 at rest, and falls to 0 in a liquid but also where whole layers slide or groups turn; moves are over the last 20 ps, after settling; relaxed is the last frame at 0 K against the start
T set (K)  found (K)  enthalpy (meV/atom)  V (Å³/atom)     mean order  elements' order  atoms beyond 2 Å, 6 Å (%)  relaxed (meV/atom)
300        295        77.5 ± 1.3           39.821 ± 0.143  0.78        0.61 to 0.92     2, 0                       -2.8
450        435        115.7 ± 1.1          40.671 ± 0.104  0.81        0.61 to 0.94     1, 0                       -2.4
600        616        165.7 ± 4.2          41.100 ± 0.138  0.72        0.49 to 0.90     4, 0                       -1.1
750        749        210.1 ± 5.6          41.783 ± 0.409  0.70        0.51 to 0.89     3, 0                       -0.1
900        876        251.0 ± 4.1          42.477 ± 0.309  0.17        0.04 to 0.69     35, 1                      11.4

The runs that lost their order. Lost order needn't be melting: an element whose atoms stay, or that keeps a reflection well above chance (2/√atoms), is still ordered, as when groups turn or layers or chains slide. Its size is the Bragg amplitude per atom, at most 1, over three frames from the last fifth of the run, and only reflections over chance or 0.5 at rest are searched. Indices refer to the smallest cell (a, b, c = 7.93, 10.14, 11.21 Å; α, β, γ = 99°, 108°, 110°), whose axes needn't be the conventional cell's
T (K)  element  atoms  beyond 2 Å  beyond 6 Å  its strongest reflection  at rest  at the end  chance can give
900    V        32     8           0           0 1 -1                    1.00     0.96        0.35
900    Rb       32     19          1           0 1 -1                    0.53     0.53        0.35
900    Po       96     29          0           2 -1 -1                   0.42     0.41        0.20

Straight lines through the runs set at 300, 450, 600 and 750 K, against the temperatures found
volume expansion (10⁻⁶/K)  99 ± 20
heat capacity (k/atom)     3.36 ± 0.13

In polymorph S11 the volume had not settled at fixed temperature: over the 10 ps in which it was averaged, it drifted by +3.8% at 750 K. So that run's volume and enthalpy aren't equilibrium values, which the ± doesn't cover. The expansion and heat capacity partly measure that drift. The steady runs alone, from 300 to 600 K, give (97 ± 26) × 10⁻⁶/K and 3.19 ± 0.17 k per atom. The crystal's shorter run for comparison with its melt may be unsettled too, which the ± of the changes in enthalpy and volume on melting don't cover.

Motion with no defects put in: the thermal factor B at 300 K, which is 8π² times an atom's variance along one direction, among those that kept to one site; and the moves from start to end of 20 ps at 750 K; D is an upper limit where under two atoms went 6 Å
element  B (Å²)       atoms in B  atoms beyond 2 Å  beyond 6 Å  D (cm²/s)
V        4.41 ± 0.30  32          0 of 32           0           not resolved
Rb       5.02 ± 0.31  16          5 of 32           0           not resolved
Po       4.97 ± 0.26  81          0 of 96           0           not resolved

Wall time and hardware
Molecular dynamics (heating) in PET-MAD, 160 atoms, 67629 configurations: 17866 s on 16 CPU cores
Molecular dynamics (beside the melt) in PET-MAD, 160 to 480 atoms, 52330 configurations: 9458 s on 60 CPU cores
Molecular dynamics (fixed temperatures) in PET-MAD, 160 atoms, 41780 configurations: 9285 s on 16 CPU cores

This crystal is soft, and the box in these runs follows its stress slowly, which can hold a soft crystal together for so short a time. So its survival in the hotter runs, and the temperatures at which it lost its order or melted, may be overstated.


